# The study of a defect in HSE06 for F1-1: Na4SrTe2F2

Its self-consistent runs, the preliminary ones and those for corrections included. Energies and band edges depend on the cutoff and k-points, and different programs and functionals share no zero. A gap that is reported also takes in k-points off these meshes
| Program | Functional | Cutoff (eV) | Cell | Å³/atom | k-points | Energy (eV) | Band edges on its mesh (eV) | Pressure (GPa) | Largest force (eV/Å) |
| --- | --- | --- | --- | --- | --- | --- | --- | --- | --- |
| Our DFT code | r2scan+rvv10 | 500 | Na8Sr2Te4F4 | 21.994 | 12 | −50248.32258 | 5.5099 8.5684 | 0.072 | 0.0153 |
| Our DFT code | r2scan+rvv10 | 500 | Na8Sr2Te4F4 | 22.035 | 12 | −50248.32307 | 5.5062 8.5389 | 0.007 | 0.0057 |
| Our DFT code | r2scan+rvv10 | 500 | Na8Sr2Te4F4 | 22.035 | 34 | −50248.32417 | 5.5059 8.5388 | 0.006 | 0.0056 |
| Our DFT code | r2scan (the frozen core as stored) | 500 | Na8Sr2Te4F4 | 22.035 | 12 | −50264.17700 | 5.5280 8.6080 | 0.636 | 0.0073 |
| Our DFT code | r2scan (the frozen core as stored) | 500 | Na8Sr2Te4F4 | 22.035 | 34 | −50264.17804 | 5.5278 8.6080 | 0.635 | 0.0073 |
| Our DFT code | r2scan (the frozen core as stored) | 500 | Na8Sr2Te4F4 | 22.035 | 34 | −50264.17804 | 5.5278 8.6080 |  |  |
| Our DFT code | hse06 (the frozen core as stored) | 500 | Na8Sr2Te4F4 | 22.035 | 12 | −50180.60577 | 5.2358 8.4987 |  |  |
| Our DFT code | r2scan (the frozen core as stored) | 500 | Na8Sr2Te4F4 | 22.035 | 27 | −50264.17807 | 5.5278 8.6080 | 0.635 | 0.0073 |
| VASP | r2scan | 420 | Na8Sr2Te4F4 | 22.035 | 27 | −211.25167 |  | −0.631 | 0.0325 |
| VASP | r2scan+rvv10 | 420 | Na8Sr2Te4F4 | 22.035 | 27 | −206.87718 |  | −1.216 | 0.0338 |
| Our DFT code | r2scan | 500 | Na8Sr2Te4F4 | 22.035 | 12 | −50264.18043 | 5.5283 8.6094 | 0.640 | 0.0072 |
| Our DFT code | r2scan | 500 | Na8Sr2Te4F4 | 22.035 | 34 | −50264.18148 | 5.5281 8.6094 | 0.639 | 0.0072 |
| Our DFT code | r2scan | 500 | Na8Sr2Te4F4 | 22.035 | 12 | −50264.18043 | 5.5283 8.6094 |  |  |

Its other runs
| Program | Run | Functional | Cutoff or basis | Atoms | k-mesh | Charge | Energy (eV) | Levels round the gap (eV) |
| --- | --- | --- | --- | --- | --- | --- | --- | --- |
| VASP | supercell | pbesol | 300 eV | 72 | one point |  | −284.64993 | 2.255 2.326 5.309 5.500 |
| VASP | supercell | pbesol | 300 eV | 72 | one point | -1 | −278.85720 | 2.209 2.248 5.364 5.562 |
| VASP | supercell | pbesol | 300 eV | 72 | one point | +1 | −283.23486 | 2.104 2.125 2.146 5.438 |
| VASP | supercell | pbesol | 300 eV | 72 | one point | +1 | −283.23586 | 2.103 2.125 2.146 5.439 |
| VASP | supercell | pbesol | 300 eV | 72 | one point | +1 | −282.86886 | 2.196 2.249 3.711 5.347 |
| VASP | supercell | pbesol | 300 eV | 72 | one point | -1 | −278.85688 | 2.211 2.251 5.361 5.562 |
| VASP | supercell | pbesol | 300 eV | 72 | one point |  | −281.09022 | 2.143 2.152 5.405 5.599; 2.146 2.181 2.221 5.408 |
| VASP | supercell | pbesol | 300 eV | 72 | one point |  | −281.08841 | 2.146 2.157 5.403 5.598; 2.148 2.185 2.226 5.406 |
| VASP | supercell | pbesol | 300 eV | 72 | one point |  | −281.08981 | 2.145 2.155 5.403 5.598; 2.147 2.184 2.223 5.406 |
| VASP | supercell | r2scan+rvv10 | 420 eV | 72 | one point |  | −827.63312 | 1.866 1.950 5.343 5.542 |
| VASP | supercell | r2scan+rvv10 | 420 eV | 72 | one point | -1 | −810.75866 | 1.803 1.843 5.409 5.617 |
| VASP | supercell | r2scan+rvv10 | 420 eV | 72 | one point | +1 | −813.80563 | 1.776 1.840 3.326 5.446 |
| VASP | supercell distorted for a carrier | pbesol | 300 eV | 72 | one point | -1 | −278.56563 | 2.359 2.659 5.408 5.585 |
| VASP | supercell distorted for a carrier | r2scan+rvv10 | 420 eV | 72 | one point | -1 | −810.45179 | 1.961 2.317 5.452 5.652 |
| VASP | supercell | pbesol | 300 eV | 72 | one point | -1 | −278.85694 | 2.210 2.248 5.362 5.562 |
| VASP | supercell | pbesol | 300 eV | 72 | one point |  | −284.64958 | 2.256 2.326 5.308 5.499 |
| VASP | supercell | hse06 | 420 eV | 72 | one point | -1 | −313.70214 | 1.498 1.536 5.606 5.810 |
| VASP | supercell | hse06 | 420 eV | 72 | one point |  | −319.08799 | 1.568 1.638 5.545 5.734 |
| VASP | supercell | hse06 | 420 eV | 72 | one point |  | −315.34632 | 1.494 1.546 5.582 5.824; 1.504 1.547 1.936 5.588 |
